# The removal of an element for F1-1: SmMgScInF11

Its self-consistent runs, the preliminary ones and those for corrections included. Energies and band edges depend on the cutoff and k-points, and different programs and functionals share no zero
| Program | Functional | Cutoff (eV) | Cell | Å³/atom | k-points | Energy (eV) | Pressure (GPa) | Largest force (eV/Å) |
| --- | --- | --- | --- | --- | --- | --- | --- | --- |
| VASP | r2scan+rvv10 (spin, 4f in the core) | 500 | Sm4Sc4In4F44 | 14.243 | 4 | −563.59710 |  | 0.2702 |
| VASP | r2scan+rvv10 (spin, 4f in the core) | 600 | Sm4Sc4In4F44 | 13.473 | 6 | −563.99261 | −0.015 | 0.0134 |
| VASP | r2scan+rvv10 (spin, 4f in the core) | 600 | Sm4Sc4In4F44 | 13.473 | 19 | −563.99377 | −0.052 | 0.0135 |
| VASP | r2scan+rvv10 (spin, 4f in the core) | 500 | Sm4Sc4In4F44 | 13.804 | 4 | −558.59982 |  | 1.4587 |
| VASP | r2scan+rvv10 (spin, 4f in the core) | 600 | Sm4Sc4In4F44 | 13.454 | 6 | −563.97987 | 0.211 | 0.1386 |
| VASP | r2scan+rvv10 (spin, 4f in the core) | 600 | Sm4Sc4In4F44 | 13.468 | 6 | −563.99372 | −0.058 | 0.0159 |
| VASP | r2scan+rvv10 (spin, 4f in the core) | 600 | Sm4Sc4In4F44 | 13.468 | 19 | −563.99334 | −0.040 | 0.0140 |
| VASP | r2scan+rvv10 (4f in the core) | 500 | Sm4Sc4In4F44 | 13.473 | 6 | −559.57377 |  | 0.7036 |
| VASP | r2scan+rvv10 (spin, 4f in the core) | 500 | Sm4Sc4In4F44 | 13.473 | 6 | −564.15964 |  | 0.0192 |
| VASP | r2scan+rvv10 (spin, 4f in the core) | 500 | Sm4Sc4In4F44 | 13.473 | 6 | −564.16050 |  | 0.0368 |
| VASP | r2scan+rvv10 (spin, 4f in the core) | 500 | Sm4Sc4In4F44 | 13.473 | 6 | −564.17636 |  | 0.0281 |
| VASP | r2scan+rvv10 (spin, 4f in the core) | 500 | Sm4Sc4In4F44 | 13.473 | 6 | −564.15965 |  | 0.0261 |
| VASP | r2scan+rvv10 (spin, 4f in the core) | 500 | Sm4Sc4In4F44 | 13.473 | 6 | −564.15962 |  | 0.0189 |
| VASP | r2scan+rvv10 (spin, 4f in the core) | 500 | Sm4Sc4In4F44 | 13.473 | 6 | −564.17648 |  | 0.0230 |
| VASP | r2scan+rvv10 (spin, 4f in the core) | 500 | Sm4Sc4In4F44 | 13.473 | 6 | −564.17630 |  | 0.0262 |
| VASP | r2scan+rvv10 (spin, 4f in the core) | 600 | Sm4Sc4In4F44 | 13.473 | 13 | −563.99398 | −0.039 | 0.0137 |
| VASP | r2scan+rvv10 (spin, 4f in the core) | 600 | Sm4Sc4In4F44 | 13.473 | 13 | −564.01205 | −0.052 | 0.0269 |
| VASP | r2scan+rvv10 (spin, 4f in the core) | 600 | Sm4Sc4In4F44 | 13.473 | 13 | −563.99388 | −0.043 | 0.0121 |
| VASP | r2scan+rvv10 (spin, 4f in the core) | 500 | Sm4Sc4In4F44 | 13.804 | 9 | −558.60501 |  | 1.4584 |
| VASP | r2scan+rvv10 (spin, 4f in the core) | 500 | Sm4Sc4In4F44 | 13.804 | 9 | −558.50083 |  | 1.5213 |
| VASP | r2scan+rvv10 (spin, 4f in the core) | 500 | Sm4Sc4In4F44 | 13.804 | 9 | −558.34637 |  | 1.5204 |
| VASP | r2scan+rvv10 (spin, 4f in the core) | 500 | Sm4Sc4In4F44 | 13.804 | 9 | −558.54372 |  | 1.4896 |
| VASP | r2scan+rvv10 (spin) | 500 | F4 | 16.223 | 26 | −11.47967 |  | 0.2208 |
| VASP | r2scan+rvv10 | 600 | F4 | 12.840 | 18 | −11.53380 | 0.093 | 0.0359 |
| VASP | r2scan+rvv10 | 600 | F4 | 13.051 | 21 | −11.53625 | −0.015 | 0.0033 |
| VASP | r2scan+rvv10 | 600 | F4 | 13.051 | 105 | −11.53615 | −0.109 | 0.0033 |
| VASP | r2scan+rvv10 (spin, 4f in the core) | 500 | Sm4F12 | 12.897 | 10 | −224.14720 |  | 0.0607 |
| VASP | r2scan+rvv10 (4f in the core) | 600 | Sm4F12 | 12.685 | 9 | −224.14109 | 0.087 | 0.0051 |
| VASP | r2scan+rvv10 (4f in the core) | 600 | Sm4F12 | 12.685 | 24 | −224.14119 | 0.059 | 0.0050 |
| VASP | r2scan+rvv10 (spin) | 500 | Sc1F6In1 | 15.973 | 10 | −81.02735 |  | 0.0714 |
| VASP | r2scan+rvv10 | 600 | Sc1F6In1 | 13.878 | 6 | −81.07541 | 0.000 | 0.0016 |
| VASP | r2scan+rvv10 | 600 | Sc1F6In1 | 13.975 | 6 | −81.07574 | 0.011 | 0.0020 |
| VASP | r2scan+rvv10 | 600 | Sc1F6In1 | 13.975 | 36 | −81.07621 | −0.031 | 0.0010 |
| VASP | r2scan+rvv10 (spin) | 500 | In4F12 | 11.541 | 10 | −167.97081 |  | 0.0857 |
| VASP | r2scan+rvv10 | 600 | In4F12 | 11.228 | 10 | −167.97014 | −0.034 | 0.0046 |
| VASP | r2scan+rvv10 | 600 | In4F12 | 11.228 | 30 | −167.97254 | −0.008 | 0.0065 |
| VASP | r2scan+rvv10 (spin) | 500 | Sc2F6 | 16.344 | 10 | −78.19712 |  | 0.0043 |
| VASP | r2scan+rvv10 | 600 | Sc2F6 | 14.104 | 6 | −78.24207 | −0.110 | 0.0072 |
| VASP | r2scan+rvv10 | 600 | Sc2F6 | 14.142 | 6 | −78.24328 | −0.002 | 0.0001 |
| VASP | r2scan+rvv10 | 600 | Sc2F6 | 14.142 | 32 | −78.24263 | 0.025 | 0.0001 |
| VASP | r2scan+rvv10 (spin) | 500 | In2F6 | 14.579 | 10 | −83.92895 |  | 0.0014 |
| VASP | r2scan+rvv10 | 600 | In2F6 | 13.988 | 6 | −83.92768 | −0.012 | 0.0068 |
| VASP | r2scan+rvv10 | 600 | In2F6 | 13.988 | 28 | −83.92786 | −0.017 | 0.0053 |
| VASP | r2scan+rvv10 (spin, 4f in the core) | 600 | Sm4Sc4In4F44 | 13.473 | 13 | −564.01205 | −0.090 | 0.0273 |
